# Phonons of PtF2 in DFT: BeCr2Pt2F12

Calculated with VASP (r²SCAN+rVV10) and phonopy.

## The displacements

| Run | Atom | Displacement (Å) | Energy above the undisplaced cell (meV) | Restoring force over displacement (eV/Å²) | Electronic steps |
| --- | --- | --- | --- | --- | --- |
| 1 | F 1 | −0.0200 0.0000 0.0000 | −1.75 | 7.275 | 11 |
| 2 | F 1 | −0.0054 0.0000 0.0193 | −1.26 | 9.728 | 11 |
| 3 | F 1 | −0.0069 0.0163 −0.0093 | −0.76 | 12.476 | 11 |
| 4 | F 17 | −0.0069 0.0163 −0.0093 | −1.83 | 6.880 | 11 |
| 5 | F 17 | −0.0200 0.0000 0.0000 | −0.66 | 4.053 | 11 |
| 6 | F 33 | −0.0069 0.0163 −0.0093 | −0.56 | 13.236 | 11 |
| 7 | F 33 | −0.0200 0.0000 0.0000 | 0.85 | 11.325 | 11 |
| 8 | Pt 65 | −0.0200 0.0000 0.0000 | 2.66 | 28.954 | 11 |
| 9 | Pt 65 | −0.0054 0.0000 0.0193 | 3.21 | 31.429 | 11 |
| 10 | Pt 65 | −0.0069 0.0163 −0.0093 | 3.40 | 33.056 | 40 |
| 11 | F 1 | 0.0200 0.0000 −0.0000 | −1.87 | 7.033 | 11 |
| 12 | F 1 | 0.0054 0.0000 −0.0193 | −1.26 | 9.984 | 11 |
| 13 | F 1 | 0.0069 −0.0163 0.0093 | −0.84 | 11.924 | 11 |
| 14 | F 17 | 0.0069 −0.0163 0.0093 | −1.94 | 6.609 | 11 |
| 15 | F 17 | 0.0200 0.0000 −0.0000 | −0.70 | 4.047 | 11 |
| 16 | F 33 | 0.0069 −0.0163 0.0093 | −0.65 | 12.987 | 11 |
| 17 | F 33 | 0.0200 0.0000 −0.0000 | 0.68 | 11.194 | 11 |
| 18 | Pt 65 | 0.0200 0.0000 −0.0000 | 2.49 | 29.190 | 11 |
| 19 | Pt 65 | 0.0054 0.0000 −0.0193 | 2.86 | 31.330 | 11 |
| 20 | Pt 65 | 0.0069 −0.0163 0.0093 | 3.39 | 33.334 | 40 |

## The run that the report quotes

```
DAV:  34    -0.192953695598E+04   -0.93132E-09    0.32051E-10  5040   0.220E-05    0.129E-04
DAV:  35    -0.192953695598E+04   -0.38126E-08    0.32248E-10  5032   0.524E-05    0.135E-04
DAV:  36    -0.192953695599E+04   -0.32596E-08    0.24039E-10  5016   0.398E-05    0.191E-04
DAV:  37    -0.192953695599E+04   -0.26193E-09    0.27033E-10  5016   0.380E-05    0.194E-04
DAV:  38    -0.192953695599E+04   -0.11933E-08    0.44100E-10  4992   0.263E-05    0.205E-04
DAV:  39    -0.192953695599E+04    0.96043E-09    0.37355E-10  4992   0.191E-05    0.203E-04
DAV:  40    -0.192953695599E+04   -0.36962E-08    0.32421E-10  4992   0.609E-05
   1 F= -.19295370E+04 E0= -.19295370E+04  d E =-.149635E-43
```

```
  FREE ENERGIE OF THE ION-ELECTRON SYSTEM (eV)
  ---------------------------------------------------
  free  energy   TOTEN  =     -1929.53695599 eV

  energy  without entropy=    -1929.53695599  energy(sigma->0) =    -1929.53695599
 POSITION                                       TOTAL-FORCE (eV/Angst)
 -----------------------------------------------------------------------------------
     -9.37958      1.88104      4.55919        -0.001357      0.003030      0.005497
    -10.69106      6.81418     -1.08717         0.003983      0.001797     -0.000652
    -10.95900      1.88104     10.20595         0.001745      0.001048     -0.005011
    -12.27048      6.81418      4.55960         0.002002      0.000454      0.000979
     -6.48868      6.81418      4.55878         0.002759      0.000591      0.000547
     -3.59778      1.88104      4.55837        -0.013697      0.003377     -0.007864
     -4.90926      6.81418     -1.08798         0.001123      0.000361     -0.000979
     -5.17719      1.88104     10.20513         0.003146      0.001430     -0.000749
    -13.74764      7.98522     -4.55592        -0.000079      0.000875      0.000113
    -14.01557      3.05209      6.73719        -0.003133     -0.000404     -0.000063
    -15.32706      7.98522      1.09084        -0.002231     -0.000116     -0.000687
    -12.43615      3.05209      1.09043        -0.006050     -0.001690     -0.000385
     -6.65435      3.05209      1.08961        -0.041414     -0.174453      0.121178
     -7.96583      7.98522     -4.55674        -0.002549     -0.000254      0.000510
     -8.23377      3.05209      6.73638        -0.002017     -0.000508      0.000382
     -9.54525      7.98522      1.09002        -0.001143      0.000928     -0.001243
    -12.02237      0.00000      4.81691         0.000579     -0.006279      0.004508
    -13.33385      4.93313     -0.82945         0.002175      0.009943     -0.000141
    -13.60179      0.00000     10.46367         0.001324     -0.001179      0.002561
    -14.91327      4.93313      4.81732         0.000733      0.001040      0.004131
     -9.13146      4.93313      4.81650        -0.000989      0.012313     -0.007058
     -6.24056      0.00000      4.81609        -0.002306     -0.003368      0.005708
     -7.55205      4.93313     -0.83026         0.001535      0.002236      0.000379
     -7.81998      0.00000     10.46285        -0.000451      0.001202      0.005494
     -6.90246      0.00000      0.83230         0.027537     -0.050731     -0.031517
    -11.37279      4.93313      6.47947        -0.001315      0.004687     -0.002054
     -8.48188      0.00000      6.47906        -0.000212     -0.001023     -0.005413
     -9.79337      4.93313      0.83271        -0.002531      0.002834     -0.001839
     -4.01156      4.93313      0.83189        -0.000641     -0.002535     -0.001532
     -1.12066      0.00000      0.83149        -0.001075     -0.002008     -0.003420
     -5.59098      4.93313      6.47866        -0.000556      0.001003     -0.003671
     -2.70008      0.00000      6.47825        -0.000944      0.002600     -0.003965
     -8.29963      0.00000      3.01188        -0.047130     -0.138731      0.101528
     -9.61111      4.93313     -2.63448         0.003672      0.002058      0.000271
     -9.87905      0.00000      8.65864         0.003790     -0.000437      0.000597
    -11.19053      4.93313      3.01229         0.001648      0.008108      0.001468
     -5.40873      4.93313      3.01147         0.004412      0.000650      0.000393
     -2.51783      0.00000      3.01106         0.002984     -0.002261      0.000882
     -3.82931      4.93313     -2.63529         0.004180      0.002026      0.000072
     -4.09725      0.00000      8.65782         0.003749      0.000533      0.000473
    -10.62520      0.00000      2.63733         0.000294     -0.004057     -0.000584
    -15.09552      4.93313      8.28450        -0.003732      0.003368     -0.000613
    -12.20462      0.00000      8.28409        -0.003672     -0.000562     -0.000631
    -13.51610      4.93313      2.63774        -0.004726      0.000980     -0.000286
     -7.73430      4.93313      2.63692        -0.001807      0.005158     -0.002845
     -4.84340      0.00000      2.63652         0.000424     -0.001304     -0.000930
     -9.31372      4.93313      8.28369        -0.003515      0.003093     -0.000531
     -6.42282      0.00000      8.28328        -0.003697     -0.000539     -0.000614
    -13.58196      7.98522     -1.08676         0.005109      0.001175     -0.000811
    -10.69106      3.05209     -1.08717         0.001046     -0.000448     -0.002473
    -15.16138      7.98522      4.56000         0.002939      0.001041      0.002401
    -12.27048      3.05209      4.55960         0.005259     -0.001791      0.001036
     -6.48868      3.05209      4.55878         0.005974     -0.002182     -0.001080
     -7.80016      7.98522     -1.08757        -0.001669      0.000482     -0.001409
     -4.90926      3.05209     -1.08798         0.003753     -0.001549     -0.002648
     -9.37958      7.98522      4.55919         0.000879      0.001054      0.000844
     -9.54525      1.88104      1.09002         0.017765     -0.009905      0.031561
    -14.01557      6.81418      6.73719        -0.008739      0.008819      0.002041
    -11.12467      1.88104      6.73678        -0.002478      0.000919      0.000779
    -12.43615      6.81418      1.09043        -0.002954      0.000575     -0.000850
     -6.65435      6.81418      1.08961        -0.001779      0.001226     -0.000068
     -3.76345      1.88104      1.08921        -0.003345      0.000018     -0.000257
     -8.23377      6.81418      6.73638         0.000142      0.000007      0.001125
     -5.34287      1.88104      6.73597        -0.003762      0.000947     -0.000435
     -7.55268      1.58151      2.07419        -0.125384      0.602655     -0.281859
     -8.87110      6.53093     -3.58148         0.009709     -0.008987     -0.008093
     -9.13903      1.59779      7.71164         0.004199     -0.001426     -0.006828
    -10.45052      6.53093      2.06528         0.005224     -0.009638     -0.005862
     -4.66871      6.53093      2.06447         0.003043     -0.005186     -0.006747
     -1.77781      1.59779      2.06406         0.007686      0.001063     -0.008574
     -3.08929      6.53093     -3.58229         0.000788     -0.006969     -0.008190
     -3.35723      1.59779      7.71082         0.005989     -0.004927     -0.007284
    -15.56760      8.26848     -2.06161        -0.010497      0.005964      0.009274
    -15.83554      3.33534      9.23150        -0.003134     -0.002558      0.008061
    -17.14702      8.26848      3.58515        -0.006757      0.004388      0.006368
    -14.25612      3.33534      3.58474         0.000079      0.006934      0.005490
     -8.47431      3.33534      3.58393         0.035175     -0.123827     -0.022666
     -9.78580      8.26848     -2.06243         0.002492     -0.003485      0.013724
    -10.05373      3.33534      9.23069        -0.007747     -0.001460      0.016080
    -11.36522      8.26848      3.58433        -0.003058      0.001915      0.005996
    -11.36522      1.59779      3.58433        -0.004389      0.007092      0.004952
    -12.67670      6.53093     -2.06202        -0.006577     -0.011769      0.012214
    -12.94463      1.59779      9.23110        -0.002561     -0.001174      0.012988
    -14.25612      6.53093      3.58474        -0.003732     -0.006245      0.005420
     -8.47431      6.53093      3.58393        -0.004368     -0.009041      0.005848
     -5.58341      1.59779      3.58352         0.127624     -0.020472      0.116030
     -6.89489      6.53093     -2.06284        -0.004117     -0.008120      0.009035
     -7.16283      1.59779      9.23028        -0.006210     -0.001379      0.008250
    -11.76200      8.26848     -3.58107         0.005173     -0.077921     -0.011503
    -12.02994      3.33534      7.71205         0.006088      0.000199     -0.007291
    -13.34142      8.26848      2.06569         0.004795      0.003143     -0.006622
    -10.45052      3.33534      2.06528         0.037118     -0.025592     -0.015582
     -4.66871      3.33534      2.06447        -0.020472      0.002499     -0.021683
     -5.98020      8.26848     -3.58189         0.005772      0.006089     -0.008532
     -6.24813      3.33534      7.71123         0.004236      0.001285     -0.007809
     -7.55962      8.26848      2.06488         0.004844      0.001278     -0.006759
 -----------------------------------------------------------------------------------
    total drift:                               -0.000004      0.000051      0.000230
```

## Frequencies at the wave vectors that the supercell holds, in THz

(0.250, −0.250, 0.500): 1.23 1.25 1.93 2.93 3.02 3.49 4.25 4.51 4.70 5.26 5.65 5.70 6.24 6.33 6.46 6.79 6.85 7.30 7.67 8.20 8.85 9.69 10.28 10.88 10.93 11.02 12.69 13.05 14.97 15.04 15.10 15.58 15.70 15.87 15.88 16.00

(0.500, 0.500, 0.000): 1.26 1.83 2.45 2.84 3.11 3.19 3.68 3.85 4.81 5.40 5.73 5.95 6.16 6.39 6.61 6.64 6.83 7.14 7.43 7.78 9.02 9.36 9.65 10.46 10.97 12.46 12.64 12.79 14.55 15.11 15.52 15.64 15.68 15.80 16.19 16.25

(−0.250, −0.250, 0.500): 1.27 1.80 2.48 2.78 3.31 3.46 3.71 4.09 4.68 5.27 5.61 5.71 6.05 6.28 6.56 6.76 7.12 7.28 7.82 7.92 8.86 9.28 9.66 10.62 11.01 12.10 12.36 13.18 14.81 15.00 15.19 15.55 15.63 15.80 15.90 16.21

(0.000, 0.500, 0.000): 1.51 1.95 2.12 2.82 3.18 3.26 4.16 4.34 4.81 5.32 5.77 5.80 5.92 6.39 6.48 6.83 6.98 7.23 7.36 8.71 9.07 9.42 10.15 10.52 11.47 11.50 12.65 12.98 14.98 15.06 15.13 15.55 15.73 15.78 15.83 15.98
